# A shear to the peak of the stress for F1-1: KRb3Ca6Au2F18

Its self-consistent runs, the preliminary ones and those for corrections included. Energies and band edges depend on the cutoff and k-points, and different programs and functionals share no zero. A gap that is reported also takes in k-points off these meshes
| Program | Functional | Cutoff (eV) | Cell | Å³/atom | k-points | Energy (eV) | Band edges on its mesh (eV) | Pressure (GPa) | Largest force (eV/Å) |
| --- | --- | --- | --- | --- | --- | --- | --- | --- | --- |
| Our DFT code | r2scan+rvv10 | 500 | Rb6K2Ca12Au4F36 | 16.054 | 7 | −126473.01981 | 5.0692 7.8938 | 0.003 | 0.0101 |
| Our DFT code | r2scan+rvv10 | 500 | Rb6K2Ca12Au4F36 | 16.054 | 22 | −126473.01961 | 5.0691 7.8938 | 0.004 | 0.0101 |
| Our DFT code | r2scan+rvv10 | 500 | Rb6K2Ca12Au4F36 | 16.054 | 10 | −126473.01267 | 5.0772 7.8736 | 0.004 | 0.0013 |
| Our DFT code | r2scan+rvv10 | 500 | Rb6K2Ca12Au4F36 | 16.214 | 10 | −126472.98979 | 4.9829 7.7701 | −0.490 | 0.0018 |
| Our DFT code | r2scan+rvv10 | 500 | Rb6K2Ca12Au4F36 | 16.214 | 10 | −126472.98567 | 4.9352 7.7702 | −0.534 | 0.0009 |
| Our DFT code | r2scan+rvv10 | 500 | Rb6K2Ca12Au4F36 | 16.214 | 10 | −126472.98728 | 4.9673 7.7699 | −0.515 | 0.0017 |
| Our DFT code | r2scan+rvv10 | 500 | Rb6K2Ca12Au4F36 | 16.054 | 10 | −126473.00792 | 5.0806 7.8785 | 0.002 | 0.0003 |
| Our DFT code | r2scan+rvv10 | 500 | Rb6K2Ca12Au4F36 | 16.054 | 10 | −126473.00787 | 5.0750 7.8710 | 0.007 | 0.0007 |
| Our DFT code | r2scan+rvv10 | 500 | Rb6K2Ca12Au4F36 | 16.055 | 10 | −126473.01275 | 5.0759 7.8722 | −0.000 | 0.0008 |
| Our DFT code | r2scan+rvv10 | 500 | Rb6K2Ca12Au4F36 | 16.059 | 10 | −126472.90723 | 5.1019 7.7954 | −0.010 | 0.0014 |
| Our DFT code | r2scan+rvv10 | 500 | Rb6K2Ca12Au4F36 | 16.057 | 10 | −126472.90753 | 5.1063 7.7990 | 0.000 | 0.0011 |
| Our DFT code | r2scan+rvv10 | 500 | Rb6K2Ca12Au4F36 | 16.059 | 10 | −126472.56277 | 5.1379 7.7111 | 0.005 | 0.0011 |
| Our DFT code | r2scan+rvv10 | 500 | Rb6K2Ca12Au4F36 | 16.062 | 10 | −126472.56462 | 5.1395 7.7124 | −0.001 | 0.0010 |
| Our DFT code | r2scan+rvv10 | 500 | Rb6K2Ca12Au4F36 | 16.066 | 10 | −126471.96841 | 5.1672 7.6337 | 0.026 | 0.0008 |
| Our DFT code | r2scan+rvv10 | 500 | Rb6K2Ca12Au4F36 | 16.074 | 10 | −126471.97077 | 5.1629 7.6315 | −0.002 | 0.0009 |
| Our DFT code | r2scan+rvv10 | 500 | Rb6K2Ca12Au4F36 | 16.087 | 10 | −126471.12217 | 5.0359 7.4264 | 0.096 | 0.0006 |
| Our DFT code | r2scan+rvv10 | 500 | Rb6K2Ca12Au4F36 | 16.112 | 10 | −126471.11281 | 4.9839 7.3949 | 0.049 | 0.0017 |
| Our DFT code | r2scan+rvv10 | 500 | Rb6K2Ca12Au4F36 | 16.132 | 10 | −126471.11004 | 4.9598 7.3793 | 0.002 | 0.0014 |
| Our DFT code | r2scan+rvv10 | 500 | Rb6K2Ca12Au4F36 | 16.189 | 10 | −126470.91977 | 5.1586 7.3108 | 0.553 | 0.0022 |
| Our DFT code | r2scan+rvv10 | 500 | Rb6K2Ca12Au4F36 | 16.374 | 10 | −126471.04832 | 5.1547 7.1535 | 0.194 | 0.0052 |
| Our DFT code | r2scan+rvv10 | 500 | Rb6K2Ca12Au4F36 | 16.455 | 10 | −126471.05605 | 5.0877 7.1110 | 0.006 | 0.0033 |
| Our DFT code | r2scan+rvv10 | 500 | Rb6K2Ca12Au4F36 | 16.459 | 10 | −126471.05738 | 5.0865 7.1046 | −0.012 | 0.0100 |
| Our DFT code | r2scan+rvv10 | 500 | Rb6K2Ca12Au4F36 | 16.456 | 10 | −126471.05679 | 5.0883 7.1088 | 0.002 | 0.0060 |
| Our DFT code | r2scan+rvv10 | 500 | Rb6K2Ca12Au4F36 | 16.103 | 10 | −126471.56794 | 4.9974 7.4412 | −0.044 | 0.0007 |
| Our DFT code | r2scan+rvv10 | 500 | Rb6K2Ca12Au4F36 | 16.088 | 10 | −126471.56308 | 4.9985 7.4455 | 0.004 | 0.0014 |
| Our DFT code | r2scan+rvv10 | 500 | Rb6K2Ca12Au4F36 | 16.160 | 10 | −126470.58653 | 4.9446 7.3483 | 0.090 | 0.0075 |
| Our DFT code | r2scan+rvv10 | 500 | Rb6K2Ca12Au4F36 | 16.188 | 10 | −126470.60071 | 4.9201 7.3220 | 0.014 | 0.0033 |
| Our DFT code | r2scan+rvv10 | 500 | Rb6K2Ca12Au4F36 | 16.160 | 10 | −126470.86204 | 4.9419 7.3502 | −0.000 | 0.0048 |
| Our DFT code | r2scan+rvv10 | 500 | Rb6K2Ca12Au4F36 | 16.216 | 10 | −126470.32802 | 4.8855 7.2860 | 0.050 | 0.0097 |
| Our DFT code | r2scan+rvv10 | 500 | Rb6K2Ca12Au4F36 | 16.237 | 10 | −126470.33158 | 4.8837 7.2841 | 0.001 | 0.0045 |
